# Phonons of BiOF in DFT: Cd5Bi6PbO18F6

Calculated with VASP (r²SCAN+rVV10) and phonopy.

## The displacements

| Run | Atom | Displacement (Å) | Energy above the undisplaced cell (meV) | Restoring force over displacement (eV/Å²) | Electronic steps |
| --- | --- | --- | --- | --- | --- |
| 1 | O 1 | −0.0173 0.0000 −0.0101 | 2.32 | 11.610 | 9 |
| 2 | O 17 | −0.0173 0.0000 −0.0101 | 2.52 | 11.841 | 10 |
| 3 | F 33 | −0.0173 0.0000 −0.0101 | 0.51 | 2.411 | 9 |
| 4 | F 33 | −0.0173 0.0000 0.0101 | 0.27 | 1.759 | 10 |
| 5 | Bi 65 | −0.0173 0.0000 −0.0101 | 2.43 | 11.308 | 10 |
| 6 | Bi 65 | 0.0000 −0.0173 0.0101 | 2.67 | 13.163 | 9 |
| 7 | O 1 | 0.0173 0.0000 0.0101 | 2.32 | 11.641 | 9 |
| 8 | O 17 | 0.0173 0.0000 0.0101 | 2.18 | 11.751 | 9 |
| 9 | F 33 | 0.0173 0.0000 0.0101 | 0.46 | 2.511 | 10 |
| 10 | F 33 | 0.0173 0.0000 −0.0101 | 0.42 | 1.750 | 9 |
| 11 | Bi 65 | 0.0173 0.0000 0.0101 | 2.18 | 11.786 | 10 |
| 12 | Bi 65 | 0.0000 0.0173 −0.0101 | 2.48 | 12.642 | 10 |

## The run that the report quotes

```
DAV:   4    -0.231870676728E+04   -0.45539E-02   -0.98101E-02  1952   0.177E+00    0.538E-01
DAV:   5    -0.231870560716E+04    0.11601E-02   -0.11923E-02  1848   0.687E-01    0.934E-02
DAV:   6    -0.231870594135E+04   -0.33419E-03   -0.35690E-03  1960   0.222E-01    0.907E-02
DAV:   7    -0.231870601369E+04   -0.72338E-04   -0.33975E-04  1832   0.683E-02    0.534E-02
DAV:   8    -0.231870599481E+04    0.18878E-04   -0.79420E-05  1528   0.579E-02    0.150E-02
DAV:   9    -0.231870599701E+04   -0.22007E-05   -0.28813E-05  1360   0.167E-02    0.417E-03
DAV:  10    -0.231870599845E+04   -0.14350E-05   -0.20134E-06   832   0.956E-03
   1 F= -.23187060E+04 E0= -.23187060E+04  d E =-.975874E-25
```

```
  FREE ENERGIE OF THE ION-ELECTRON SYSTEM (eV)
  ---------------------------------------------------
  free  energy   TOTEN  =     -2318.70599845 eV

  energy  without entropy=    -2318.70599845  energy(sigma->0) =    -2318.70599845
 POSITION                                       TOTAL-FORCE (eV/Angst)
 -----------------------------------------------------------------------------------
     -7.95961     -7.95961      3.08601         0.013599     -0.001064      0.003952
     -2.65320     -7.95961      3.08601        -0.002297     -0.001803      0.001373
     -7.95961     -7.95961      9.25804         0.002620      0.000174      0.000070
    -13.26601     -7.95961      3.08601        -0.002388      0.001779      0.001427
     -7.95961     -2.65320      3.08601         0.001482     -0.000390     -0.001778
     -2.65320     -2.65320      3.08601        -0.003592     -0.000659     -0.001336
     -7.95961     -2.65320     -3.08601         0.016103     -0.000404      0.008298
    -13.26601     -2.65320      3.08601        -0.004064      0.000304     -0.000870
    -10.61281      0.00000     -3.08601        -0.049492      0.001773      0.005818
     -5.30640      0.00000     -3.08601        -0.047659     -0.000733      0.006434
    -10.61281      0.00000      3.08601        -0.002045     -0.000579     -0.001167
     -5.30640      0.00000      3.08601        -0.001546      0.000572     -0.000525
    -10.61281     -5.30640      3.08601        -0.000890      0.000347     -0.001258
     -5.30640     -5.30640      3.08601        -0.000948     -0.000534     -0.000758
      0.00000     -5.30640      3.08601         0.000264     -0.001796      0.000828
    -15.91921     -5.30640      3.08601         0.000529      0.002022      0.001780
     -7.97689      0.00000     -3.05981         0.214011      0.013513      0.119885
    -13.26601      0.00000      3.12227        -0.008929      0.000049      0.016107
     -7.95961      0.00000      3.12227         0.002105     -0.000139      0.014415
    -13.26601      0.00000     -3.04976        -0.008995     -0.000233      0.016042
     -7.95961     -5.30640      3.12227         0.002489     -0.000228      0.015823
     -2.65320     -5.30640      3.12227        -0.001755     -0.001530      0.017048
    -18.57241     -5.30640      3.12227         0.002221     -0.000063      0.016299
    -13.26601     -5.30640      3.12227        -0.002178      0.001849      0.017644
    -10.61281     -7.95961      3.04976         0.002079      0.001827     -0.013816
     -5.30640     -7.95961      3.04976         0.001753     -0.001956     -0.014331
    -10.61281     -7.95961      9.22178        -0.001553      0.000025     -0.017390
    -15.91921     -7.95961      3.04976        -0.001197      0.000380     -0.016698
    -10.61281     -2.65320      3.04976        -0.001261      0.000269     -0.017871
     -5.30640     -2.65320      3.04976        -0.000904     -0.000691     -0.017228
    -10.61281     -2.65320     -3.12227        -0.005278     -0.009131     -0.001373
    -15.91921     -2.65320      3.04976        -0.005421      0.009194     -0.001773
     -9.13181     -9.44061      0.92535        -0.006550      0.014127     -0.014488
    -14.43821     -9.44061      7.09737        -0.002908     -0.000129      0.007490
     -9.13181     -9.44061      7.09737        -0.000552      0.000116      0.009379
     -3.82540     -9.44061      7.09737        -0.003835      0.001505      0.003587
     -9.13181     -4.13420      0.92535        -0.000824      0.001541      0.006094
     -3.82540     -4.13420      0.92535        -0.002947      0.000924      0.004408
     -9.13181     -4.13420      7.09737         0.001514     -0.006922      0.005805
    -14.43821     -4.13420      0.92535        -0.001967      0.002669      0.006742
     -9.44061     -6.78741      5.24668         0.001254      0.005167     -0.005558
     -4.13420     -6.78741      5.24668         0.001419     -0.000707     -0.006046
     -9.44061     -6.78741     -0.92535         0.001495      0.001647     -0.005818
    -14.74701     -6.78741      5.24668         0.000717      0.002369     -0.005515
     -9.44061     -1.48100      5.24668         0.000348      0.001285     -0.019997
    -14.74701     -1.48100     -0.92535         0.000560      0.001297     -0.003832
     -9.44061     -1.48100     -0.92535         0.004460      0.000081     -0.002999
     -4.13420     -1.48100     -0.92535        -0.013313      0.001976     -0.009722
     -6.47860     -9.13181      5.24668        -0.005405     -0.009688     -0.014316
     -1.17220     -9.13181      5.24668        -0.002580     -0.001330     -0.007749
    -17.09141     -9.13181      5.24668        -0.001721     -0.000727     -0.001350
    -11.78501     -9.13181      5.24668        -0.002423     -0.000015     -0.004386
     -6.47860     -3.82540      5.24668        -0.001186     -0.001618     -0.005665
    -11.78501     -3.82540     -0.92535        -0.001569     -0.003856     -0.003969
     -6.47860     -3.82540     -0.92535        -0.000782      0.015826     -0.008428
    -11.78501     -3.82540      5.24668        -0.002486     -0.000974     -0.006929
     -6.78741     -6.47860      0.92535         0.002279     -0.002984      0.005322
    -12.09381     -6.47860      7.09737         0.000471     -0.002440      0.006078
     -6.78741     -6.47860      7.09737         0.001907     -0.001146      0.005812
    -12.09381     -6.47860      0.92535         0.000900     -0.000099      0.005995
     -6.78741     -1.17220      0.92535         0.003634     -0.004129     -0.004238
     -1.48100     -1.17220      0.92535        -0.006724     -0.001007      0.003713
    -17.40021     -1.17220      0.92535         0.007470     -0.000023      0.008650
    -12.09381     -1.17220      0.92535        -0.001049     -0.001284      0.008377
     -6.68227     -9.33547      1.79870        -0.024424      0.003339     -0.006711
    -11.98867     -9.33547      7.97073         0.010422      0.007694      0.004537
     -6.68227     -9.33547      7.97073         0.004656      0.008023      0.011141
    -11.98867     -9.33547      1.79870         0.017040     -0.004060      0.011387
     -6.68227     -4.02907      1.79870         0.005138      0.005489      0.011953
     -1.37587     -4.02907      1.79870         0.012566      0.012452      0.007643
    -17.29508     -4.02907      1.79870        -0.002340      0.004167      0.002476
    -11.98867     -4.02907      1.79870         0.008670      0.005152      0.005159
     -6.58374     -6.68227      4.37332        -0.009411      0.009798     -0.007818
     -1.27734     -6.68227      4.37332        -0.004244      0.007502     -0.006142
    -17.19655     -6.68227      4.37332        -0.007946      0.003991     -0.008842
    -11.89014     -6.68227      4.37332        -0.003700      0.003582     -0.005976
     -6.58374     -1.37587      4.37332        -0.008419      0.005708     -0.004795
    -11.89014     -1.37587     -1.79870         0.002388      0.012397     -0.016033
     -6.58374     -1.37587     -1.79870        -0.033486      0.007001     -0.041560
    -11.89014     -1.37587      4.37332         0.002967      0.005456     -0.001047
     -9.33547     -9.23694      4.37332        -0.017166     -0.009173     -0.019100
     -4.02907     -9.23694      4.37332         0.015733      0.004999     -0.002172
     -9.33547     -9.23694     10.54535         0.004976     -0.008186     -0.000294
    -14.64188     -9.23694      4.37332         0.010509     -0.008108     -0.009364
     -9.33547     -3.93054      4.37332         0.005378     -0.003390     -0.000970
     -4.02907     -3.93054      4.37332         0.008394     -0.004700     -0.007312
     -9.33547     -3.93054     -1.79870        -0.002206     -0.003288     -0.010087
    -14.64188     -3.93054      4.37332         0.014058     -0.013744     -0.007725
     -9.23694     -6.58374      1.79870        -0.009331     -0.009075      0.005540
     -3.93054     -6.58374      1.79870        -0.003742     -0.004107      0.006602
     -9.23694     -6.58374      7.97073        -0.007795     -0.004064      0.004238
    -14.54335     -6.58374      1.79870        -0.004133     -0.008058      0.006713
     -9.23694     -1.27734      1.79870        -0.009441     -0.005473      0.008396
     -3.93054     -1.27734      1.79870         0.000844     -0.004886      0.012058
     -9.23694     -1.27734     -4.37332        -0.056563     -0.029133     -0.050313
    -14.54335     -1.27734      1.79870         0.004144     -0.010899     -0.003107
 -----------------------------------------------------------------------------------
    total drift:                                0.002221     -0.000246     -0.000591
```

## Frequencies at the wave vectors that the supercell holds, in THz

(−0.250, 0.250, 0.500): 1.36 1.50 1.64 1.85 1.92 2.20 2.26 2.59 2.83 3.08 3.58 3.70 3.82 4.18 4.55 4.68 4.69 5.12 5.32 5.33 5.91 5.99 6.69 6.82 10.37 10.44 11.31 11.57 11.82 12.57 13.79 14.39 14.79 16.40 16.59 16.61

(0.000, 0.500, 0.000): 1.45 1.45 1.70 1.70 2.20 2.20 2.57 2.57 2.90 2.90 3.40 3.40 3.75 3.75 4.64 4.64 4.74 4.74 5.21 5.21 6.26 6.26 7.04 7.04 9.03 9.03 11.90 11.90 13.09 13.09 13.37 13.37 16.22 16.22 16.53 16.53

(0.500, 0.500, 0.000): 1.77 1.77 1.86 1.86 2.28 2.28 2.55 2.55 2.97 2.97 4.14 4.14 4.18 4.18 4.22 4.22 4.68 4.68 5.25 5.25 6.37 6.37 6.40 6.40 12.84 12.84 13.13 13.13 13.42 13.42 13.45 13.45 15.18 15.18 15.20 15.20
